# The filling of voids for Fr2Pd3: Fr3Pd5

Its self-consistent runs, the preliminary ones and those for corrections included. Energies and band edges depend on the cutoff and k-points, and different programs and functionals share no zero
| Program | Functional | Cutoff (eV) | Cell | Å³/atom | k-points | Energy (eV) | Pressure (GPa) | Largest force (eV/Å) |
| --- | --- | --- | --- | --- | --- | --- | --- | --- |
| VASP | r2scan+rvv10 (spin) | 500 | Fr2Pd5 | 31.659 | 9 | −228.19095 |  | 0.2914 |
| VASP | r2scan+rvv10 | 600 | Fr2Pd5 | 26.974 | 32 | −228.33825 | −0.023 | 0.0062 |
| VASP | r2scan+rvv10 | 600 | Fr2Pd5 | 26.916 | 36 | −228.34722 | −0.010 | 0.0021 |
| VASP | r2scan+rvv10 (spin) | 500 | Fr2Pd5 | 26.916 | 42 | −228.29679 |  | 0.0174 |
| VASP | r2scan+rvv10 | 500 | Fr2Pd5 | 26.916 | 42 | −228.29679 |  | 0.0163 |
| VASP | r2scan+rvv10 (spin) | 500 | Fr2Pd5 | 26.916 | 42 | −228.29678 |  | 0.0200 |
| VASP | r2scan+rvv10 (spin) | 500 | Fr2Pd5 | 26.916 | 42 | −228.29679 |  | 0.0186 |
| VASP | r2scan+rvv10 (spin) | 500 | Fr2Pd5 | 26.916 | 42 | −228.29680 |  | 0.0167 |
| VASP | r2scan+rvv10 (spin) | 500 | Fr2Pd5 | 26.916 | 42 | −228.29679 |  | 0.0184 |
| VASP | r2scan+rvv10 | 600 | Fr2Pd5 | 26.916 | 69 | −228.33896 | 0.067 | 0.0101 |
| VASP | r2scan+rvv10 (spin) | 500 | Fr2Pd3 | 39.167 | 12 | −187.03340 |  | 0.0529 |
| VASP | r2scan+rvv10 | 600 | Fr2Pd3 | 34.993 | 18 | −187.04615 | 0.001 | 0.0167 |
| VASP | r2scan+rvv10 | 600 | Fr2Pd3 | 35.082 | 18 | −187.02482 | −0.026 | 0.0199 |
| VASP | r2scan+rvv10 (spin) | 500 | Fr2Pd3 | 35.082 | 43 | −187.02520 |  | 0.0616 |
| VASP | r2scan+rvv10 | 500 | Fr2Pd3 | 35.082 | 43 | −187.02520 |  | 0.0602 |
| VASP | r2scan+rvv10 | 600 | Fr2Pd3 | 35.082 | 82 | −187.09971 | −0.124 | 0.0605 |
| VASP | r2scan+rvv10 | 600 | Fr2Pd5 | 26.916 | 69 | −228.33896 | 0.086 | 0.0115 |
